# Thermal expansion and heat capacity: RbVPo3, polymorph S6

The nominal charges in RbVPo3 are Rb +1, V +5 and Po -2.

Thermal expansion and heat capacity of polymorph S6, from harmonic phonons in PET-MAD
| At 300 K | Value | Error bar | The bar covers |
| --- | --- | --- | --- |
| Volume expansion, first order (10⁻⁶/K) | 93.1 | ±11.0 | supercell, mesh and strain; the overall force ratio to DFT |
| Grüneisen parameter, αBV/Cv | 1.17 | ±0.16 | supercell, mesh and strain; the overall force ratio to DFT |
| Cp (J/(K mol of atoms)) | 25.07 | ±0.20 | supercell, mesh and strain; the expansion's bar |
| Vibrational entropy (J/(K mol of atoms)) | 50.88 | ±0.25 | supercell, mesh and strain; the overall force ratio to DFT |
| Static bulk modulus (GPa) | 14.0 | ±0.3 | supercell, mesh and strain; the overall force ratio to DFT |
| Cp (J/(g K)) | 0.164 | ±0.001 | supercell, mesh and strain; the expansion's bar |
| Debye temperature of the hot limit, from the mean square frequency (K) | 234 | not calculated | nothing |

Linear expansion of S6 at 300 K, to first order (10⁻⁶/K)
| Run | Along a | Along b | Along c | Least principal value | Middle | Greatest |
| --- | --- | --- | --- | --- | --- | --- |
| Main | 26.3 | 12.8 | 47.6 | 4.8 | 38.0 | 50.3 |
| Repeated with other settings | 26.3 | 13.0 | 48.7 | 3.9 | 38.6 | 52.4 |

Against temperature
| T (K) | Volume expansion, first order (10⁻⁶/K) | Volume expansion, quasi-harmonic over volume (10⁻⁶/K) | Cp, first order (J/(g K)) | Bulk modulus, quasi-harmonic over volume (GPa) |
| --- | --- | --- | --- | --- |
| 100 | 85.8 | none | 0.136 | none |
| 200 | 91.7 | none | 0.157 | none |
| 300 | 93.1 | none | 0.164 | none |
| 400 | 93.6 | none | 0.168 | none |

Sources of the error bar on the first-order volume expansion of S6, added in quadrature
| Source | Arithmetic | Change (10⁻⁶/K) |
| --- | --- | --- |
| supercell, mesh and strain | 94.91 − 93.10 | 1.81 |
| the overall force ratio to DFT | 93.10 × (0.98²/0.86 − 1) | 10.87 |

Limits and warnings
No bar covers anharmonicity beyond the quasi-harmonic level or the functional's error. The test against DFT enters only as overall ratios of the forces in a fixed cell, and strains nothing, so the potential's error can be far over these bars, most of all in the bulk modulus.
For S6 the route over volume gave too little to compare with, so the expansion's bar lacks the two theories' difference, which may be its largest part.
As relaxed in the potential, S6 has only the symmetry P1 within the tolerance used, so tensors' entries that DFT's P-1 forbids, and small differences between its equal sites, shouldn't be trusted. This potential isn't exactly invariant under rotation, so that need not be a real distortion.
For Rb in S6 46% of the rms force isn't harmonic at 600 K, so that element's motion is rough from there.
No separate long-range electric term is added to the phonons, so the splitting of longitudinal from transverse optical modes is missing at Γ and rough near it.
Values above room temperature assume that the phase survives.

Potential
The potential here is PET-MAD (pet-mad-s v1.6.0), an open one that learned r²SCAN and covers these elements. It has no spin–orbit coupling, and no bar covers that. Po is given a mass of 208.98, and the heat and damage of radioactive decay are left out.

Wall time and hardware
The relaxation and the phonons at rest, under strain and at each volume, with their tests, in PET-MAD, for S6 (10 atoms in the cell): 155 s on 60 CPU cores, of which the potential used 32.
